# Tests for magnetic moments: Y3Ga5B8O24

The nominal charges in Y3Ga5B8O24 are Y +3, Ga +3, B +3 and O -2.

Our DFT code, spin-polarised r²SCAN, polymorph F2 (state F2-1), seeded moments: parallel (some lines and columns)
Crystal: 40 atoms, lattice volume = 398.534 Å³
Starting moments: Σ|m| = 40 μB on 40 of 40 sites
SCF iter   1: F=-45461.917275 eV  dr2=3.78e1  M=0.000 μB ∫|m|=3.605 μB
SCF iter   2: F=-45470.481398 eV  dr2=1.50e1  M=0.000 μB ∫|m|=2.547 μB
SCF iter   9: F=-45474.246914 eV  dr2=1.50e-5  M=0.000 μB ∫|m|=0.180 μB
SCF iter  17: F=-45474.248241 eV  dr2=1.54e-10  M=0.000 μB ∫|m|=0.000 μB
SCF converged after 17 iterations
Magnetization: 0.0000 μB (133.0000 up, 133.0000 down)
Absolute magnetization: 0.0000 μB (∫|ρ↑−ρ↓|, with the PAW one-centre terms)
E sigma→0 (E₀):  -45474.248241 eV

Our DFT code, spin-polarised r²SCAN, polymorph F2 (state F2-1), seeded moments: opposed 1 (some lines and columns)
Crystal: 40 atoms, lattice volume = 398.534 Å³
Starting moments: Σ|m| = 40 μB on 40 of 40 sites
SCF iter   1: F=-45461.099206 eV  dr2=3.70e1  M=0.000 μB ∫|m|=6.439 μB
SCF iter   2: F=-45469.724192 eV  dr2=1.48e1  M=0.000 μB ∫|m|=5.265 μB
SCF iter  10: F=-45474.248088 eV  dr2=1.12e-4  M=0.000 μB ∫|m|=0.041 μB
SCF iter  18: F=-45474.248241 eV  dr2=2.37e-11  M=0.000 μB ∫|m|=0.000 μB
SCF converged after 18 iterations
Magnetization: 0.0000 μB (133.0000 up, 133.0000 down)
Absolute magnetization: 0.0000 μB (∫|ρ↑−ρ↓|, with the PAW one-centre terms)
E sigma→0 (E₀):  -45474.248241 eV

Our DFT code, spin-polarised r²SCAN, polymorph F2 (state F2-1), seeded moments: opposed 2 (some lines and columns)
Crystal: 40 atoms, lattice volume = 398.534 Å³
Starting moments: Σ|m| = 40 μB on 40 of 40 sites
SCF iter   1: F=-45461.196005 eV  dr2=3.72e1  M=0.000 μB ∫|m|=5.689 μB
SCF iter   2: F=-45469.851861 eV  dr2=1.48e1  M=0.000 μB ∫|m|=4.587 μB
SCF iter  10: F=-45474.248128 eV  dr2=6.87e-5  M=0.000 μB ∫|m|=0.035 μB
SCF iter  18: F=-45474.248241 eV  dr2=1.65e-11  M=0.000 μB ∫|m|=0.000 μB
SCF converged after 18 iterations
Magnetization: 0.0000 μB (133.0000 up, 133.0000 down)
Absolute magnetization: 0.0000 μB (∫|ρ↑−ρ↓|, with the PAW one-centre terms)
E sigma→0 (E₀):  -45474.248241 eV
